# Phonons of SnB4O7 in DFT: Sr2SnB12O21

Calculated with VASP (r²SCAN+rVV10) and phonopy.

## The displacements

| Run | Atom | Displacement (Å) | Energy above the undisplaced cell (meV) | Restoring force over displacement (eV/Å²) | Electronic steps |
| --- | --- | --- | --- | --- | --- |
| 1 | B 1 | 0.0000 0.0200 0.0000 | 5.74 | 28.890 | 12 |
| 2 | B 1 | 0.0000 −0.0093 −0.0177 | 6.83 | 35.105 | 12 |
| 3 | B 1 | −0.0200 0.0000 0.0000 | 5.09 | 26.347 | 13 |
| 4 | B 5 | 0.0000 0.0200 0.0000 | 5.33 | 27.561 | 13 |
| 5 | B 5 | 0.0000 −0.0093 −0.0177 | 5.35 | 27.502 | 13 |
| 6 | B 5 | −0.0200 0.0000 0.0000 | 7.44 | 38.261 | 11 |
| 7 | O 33 | −0.0155 0.0127 0.0000 | 5.88 | 30.286 | 13 |
| 8 | O 33 | 0.0000 −0.0093 −0.0177 | 4.00 | 20.808 | 12 |
| 9 | O 41 | 0.0000 0.0200 0.0000 | 5.42 | 28.109 | 12 |
| 10 | O 41 | 0.0000 −0.0093 −0.0177 | 6.06 | 31.490 | 12 |
| 11 | O 41 | −0.0200 0.0000 0.0000 | 3.59 | 19.363 | 15 |
| 12 | O 57 | 0.0000 0.0200 0.0000 | 7.07 | 36.853 | 14 |
| 13 | O 57 | 0.0000 −0.0093 −0.0177 | 4.06 | 21.287 | 10 |
| 14 | O 57 | −0.0200 0.0000 0.0000 | 4.95 | 25.880 | 10 |
| 15 | O 73 | 0.0000 0.0200 0.0000 | 2.57 | 14.134 | 13 |
| 16 | O 73 | 0.0000 −0.0093 −0.0177 | 7.65 | 39.858 | 10 |
| 17 | O 73 | −0.0200 0.0000 0.0000 | 5.96 | 30.796 | 12 |
| 18 | Sn 89 | −0.0155 0.0127 0.0000 | 0.92 | 6.494 | 11 |
| 19 | Sn 89 | 0.0000 −0.0093 −0.0177 | 1.84 | 7.731 | 12 |
| 20 | B 1 | 0.0000 −0.0200 0.0000 | 5.89 | 31.062 | 12 |
| 21 | B 1 | 0.0000 0.0093 0.0177 | 7.25 | 37.046 | 11 |
| 22 | B 1 | 0.0200 0.0000 0.0000 | 5.41 | 27.837 | 15 |
| 23 | B 5 | 0.0000 −0.0200 0.0000 | 5.14 | 26.522 | 13 |
| 24 | B 5 | 0.0000 0.0093 0.0177 | 5.52 | 28.591 | 12 |
| 25 | B 5 | 0.0200 0.0000 0.0000 | 7.41 | 37.736 | 11 |
| 26 | O 33 | 0.0155 −0.0127 0.0000 | 5.60 | 28.805 | 11 |
| 27 | O 33 | 0.0000 0.0093 0.0177 | 3.79 | 20.469 | 12 |
| 28 | O 41 | 0.0000 −0.0200 0.0000 | 5.21 | 26.922 | 10 |
| 29 | O 41 | 0.0000 0.0093 0.0177 | 6.10 | 31.040 | 12 |
| 30 | O 41 | 0.0200 0.0000 0.0000 | 3.91 | 19.876 | 11 |
| 31 | O 57 | 0.0000 −0.0200 0.0000 | 6.91 | 34.812 | 12 |
| 32 | O 57 | 0.0000 0.0093 0.0177 | 4.21 | 21.850 | 12 |
| 33 | O 57 | 0.0200 0.0000 0.0000 | 4.76 | 24.565 | 12 |
| 34 | O 73 | 0.0000 −0.0200 0.0000 | 2.74 | 14.070 | 15 |
| 35 | O 73 | 0.0000 0.0093 0.0177 | 7.45 | 37.613 | 12 |
| 36 | O 73 | 0.0200 0.0000 0.0000 | 5.61 | 28.826 | 12 |
| 37 | Sn 89 | 0.0155 −0.0127 0.0000 | 1.33 | 6.426 | 12 |
| 38 | Sn 89 | 0.0000 0.0093 0.0177 | 0.91 | 8.307 | 13 |

## The run that the report quotes

```
DAV:   5    -0.982846847405E+03   -0.21611E-02   -0.96772E-03 11480   0.497E-01    0.134E-01
DAV:   6    -0.982846697992E+03    0.14941E-03   -0.15744E-03 10752   0.280E-01    0.684E-02
DAV:   7    -0.982846172950E+03    0.52504E-03   -0.62134E-04 10840   0.968E-02    0.299E-02
DAV:   8    -0.982846076441E+03    0.96510E-04   -0.94233E-05 10400   0.818E-02    0.105E-02
DAV:   9    -0.982846021987E+03    0.54453E-04   -0.12998E-05  5848   0.316E-02    0.501E-03
DAV:  10    -0.982845993125E+03    0.28862E-04   -0.34568E-06  4992   0.295E-02    0.189E-03
DAV:  11    -0.982845994032E+03   -0.90740E-06   -0.23893E-06  4896   0.217E-02
   1 F= -.98284599E+03 E0= -.98284599E+03  d E =-.172190E-20
```

```
  FREE ENERGIE OF THE ION-ELECTRON SYSTEM (eV)
  ---------------------------------------------------
  free  energy   TOTEN  =      -982.84599403 eV

  energy  without entropy=     -982.84599403  energy(sigma->0) =     -982.84599403
 POSITION                                       TOTAL-FORCE (eV/Angst)
 -----------------------------------------------------------------------------------
     -6.73985      5.20116     -1.87276        -0.014878     -0.005515     -0.000634
     -6.73985      5.20116     -6.09726        -0.019402     -0.005632     -0.004820
     -6.73985      0.76366     -1.87276        -0.007681      0.001500     -0.001170
     -6.73985      0.76366     -6.09726        -0.006121     -0.002258     -0.007521
     -2.73934      5.87148     -4.11189         0.764734      0.029541      0.106169
     -2.71934     -3.00350     -8.33638         0.008058     -0.002961     -0.006221
     -2.71934      1.43399     -4.11189         0.011016      0.002761     -0.004182
     -2.71934      1.43399     -8.33638         0.007883     -0.004266      0.004844
     -2.69571      7.44100     -1.99964         0.024407      0.025960     -0.000977
     -2.69571     -1.43399     -6.22413         0.024981      0.014524      0.030225
     -2.69571      3.00350     -1.99964         0.024144     -0.000497     -0.003995
     -2.69571      3.00350     -6.22413         0.024353     -0.004452      0.011282
     -9.50530     -0.76366     -3.98501        -0.009502      0.002200     -0.006277
     -9.50530     -0.76366     -8.20951        -0.000461      0.004702      0.000897
     -9.50530      3.67383     -3.98501        -0.012256      0.005918     -0.006797
     -9.50530      3.67383     -8.20951        -0.002412      0.006247     -0.001163
     -1.32480     -0.76366     -3.98501        -0.011823     -0.029668     -0.005898
     -1.32480     -0.76366     -8.20951         0.001729      0.003043      0.000208
     -1.32480      3.67383     -3.98501        -0.008400      0.089430     -0.027439
     -1.32480      3.67383     -8.20951         0.005901      0.005526      0.001577
     -4.09025      5.20116     -1.87276        -0.001906     -0.006387      0.028618
     -4.09025      5.20116     -6.09726        -0.005959     -0.020722     -0.100387
     -4.09025      0.76366     -1.87276         0.009663      0.001621     -0.003799
     -4.09025      0.76366     -6.09726         0.007137     -0.004446     -0.002828
     -8.11076      5.87148     -4.11189        -0.016748     -0.003654      0.000088
     -8.11076     -3.00350     -8.33638        -0.009175     -0.001753      0.000969
     -8.11076      1.43399     -4.11189        -0.010990     -0.000208      0.000600
     -8.11076      1.43399     -8.33638        -0.009224     -0.003095      0.001000
     -8.13439      7.44100     -1.99964        -0.013047     -0.001579      0.001474
     -8.13439     -1.43399     -6.22413        -0.013192      0.001444     -0.000889
     -8.13439      3.00350     -1.99964        -0.010463      0.001148      0.001442
     -8.13439      3.00350     -6.22413        -0.010563      0.000498      0.000994
      0.00000      7.67648     -0.22558        -0.000831      0.002687      0.011052
      0.00000     -1.19851     -4.45008         0.006827      0.006358      0.009878
      0.00000      3.23899     -0.22558        -0.000079      0.000458      0.007971
      0.00000      3.23899     -4.45008         0.020370     -0.019134      0.006751
     -5.41505      5.63600     -2.33783         0.008319      0.001065      0.001346
     -5.41505     -3.23899     -6.56232         0.020519     -0.002504      0.026618
     -5.41505      1.19851     -2.33783        -0.000656      0.001778      0.004581
     -5.41505      1.19851     -6.56232        -0.000534      0.002082      0.008592
     -7.79698      6.07918     -2.61107         0.000948     -0.001090     -0.000932
     -7.79698     -2.79581     -6.83557         0.002349     -0.003170     -0.000329
     -7.79698      1.64169     -2.61107        -0.001174     -0.002697     -0.001369
     -7.79698      1.64169     -6.83557        -0.001715     -0.001789     -0.000454
     -8.44817      7.23330     -0.49882         0.012104      0.000117     -0.003918
     -8.44817     -1.64169     -4.72332         0.014896     -0.000176     -0.001654
     -8.44817      2.79581     -0.49882         0.011268     -0.000897     -0.003479
     -8.44817      2.79581     -4.72332         0.014911     -0.002111     -0.003301
     -2.38193      7.23330     -0.49882        -0.015892     -0.005945     -0.011642
     -2.38193     -1.64169     -4.72332        -0.092612     -0.008292     -0.030212
     -2.38193      2.79581     -0.49882        -0.013392     -0.002104      0.000926
     -2.38193      2.79581     -4.72332        -0.024364     -0.020457     -0.007130
     -3.03312      6.07918     -2.61107        -0.081444     -0.028242     -0.006163
     -3.03312     -2.79581     -6.83557        -0.013658     -0.012265      0.017243
     -3.03312      1.64169     -2.61107        -0.001598     -0.003827      0.001234
     -3.03312      1.64169     -6.83557         0.000730      0.000482     -0.003506
     -6.95661     -0.62938     -2.21792         0.011824      0.001255     -0.010354
     -6.95661     -0.62938     -6.44241         0.005612      0.003925      0.000090
     -6.95661      3.80812     -2.21792         0.006713      0.004878     -0.004420
     -6.95661      3.80812     -6.44241         0.006324      0.007015     -0.001917
     -9.28854      5.06687     -0.10567         0.008376     -0.003816      0.000863
     -9.28854      5.06687     -4.33017         0.012746     -0.002382      0.001434
     -9.28854      0.62938     -0.10567         0.007129     -0.004096     -0.003597
     -9.28854      0.62938     -4.33017         0.007497     -0.001321     -0.001151
     -1.54156      5.06687     -0.10567        -0.008065     -0.001689     -0.001456
     -1.54156      5.06687     -4.33017        -0.194117      0.066809      0.014786
     -1.54156      0.62938     -0.10567        -0.007655     -0.002197     -0.001655
     -1.54156      0.62938     -4.33017        -0.002419      0.000345     -0.001125
     -3.87349     -0.62938     -2.21792        -0.005041     -0.001032     -0.003753
     -3.87349     -0.62938     -6.44241        -0.011137      0.004095     -0.008902
     -3.87349      3.80812     -2.21792        -0.007208      0.013830     -0.007056
     -3.87349      3.80812     -6.44241        -0.008116      0.030622      0.019981
     -6.90571      5.43725     -0.47344         0.009718      0.004704     -0.007286
     -6.90571      5.43725     -4.69794         0.014436      0.005021     -0.005564
     -6.90571      0.99975     -0.47344         0.007743      0.002572     -0.005462
     -6.90571      0.99975     -4.69794         0.011266      0.003766     -0.001875
     -9.33945     -0.99975     -2.58569         0.004652     -0.003944     -0.001586
     -9.33945     -0.99975     -6.81018         0.006323      0.000009     -0.005283
     -9.33945      3.43774     -2.58569         0.003787     -0.006494      0.000163
     -9.33945      3.43774     -6.81018         0.003240     -0.007130     -0.003901
     -1.49066     -0.99975     -2.58569        -0.007705     -0.004572      0.008360
     -1.49066     -0.99975     -6.81018        -0.001251     -0.004930     -0.008722
     -1.49066      3.43774     -2.58569        -0.007497     -0.022741      0.019310
     -1.49066      3.43774     -6.81018        -0.004389     -0.008258     -0.010851
     -3.92440      5.43725     -0.47344        -0.005758      0.003209     -0.009289
     -3.92440      5.43725     -4.69794        -0.315826     -0.096691     -0.110498
     -3.92440      0.99975     -0.47344        -0.006600      0.003035     -0.003788
     -3.92440      0.99975     -4.69794        -0.012571      0.002961     -0.004350
      0.00000      5.87768     -1.67371        -0.006780      0.010879     -0.007389
      0.00000     -2.99731     -5.89821        -0.043843     -0.002490      0.048188
      0.00000      1.44019     -1.67371        -0.001856      0.017713      0.008213
      0.00000      1.44019     -5.89821        -0.001925      0.018273      0.016191
     -5.41505     -1.44019     -3.78596        -0.038296      0.026675      0.030259
     -5.41505     -1.44019     -8.01046        -0.000403     -0.006995      0.008359
     -5.41505      2.99731     -3.78596        -0.009109     -0.032820      0.018125
     -5.41505      2.99731     -8.01046        -0.004913     -0.017287      0.009415
 -----------------------------------------------------------------------------------
    total drift:                               -0.000011      0.005587     -0.018536
```

## Frequencies at the wave vectors that the supercell holds, in THz

(0.500, 0.000, 0.000): 1.84 1.84 3.05 3.05 3.80 3.80 5.85 5.85 6.75 6.75 7.15 7.15 8.23 8.23 8.78 8.78 9.03 9.03 11.66 11.66 12.84 12.84 13.33 13.33 14.34 14.34 14.85 14.85 15.98 15.98 16.00 16.00 17.96 17.96 18.54 18.54 19.91 19.91 20.04 20.04 20.80 20.80 20.89 20.89 22.18 22.18 22.42 22.42 24.18 24.18 24.70 24.70 27.43 27.43 28.19 28.19 29.36 29.36 30.23 30.23 30.24 30.24 31.04 31.04 33.73 33.73 35.29 35.29 35.57 35.57 36.40 36.40

(−0.250, 0.500, 0.000): 2.58 2.67 2.89 3.17 3.20 3.35 6.00 6.32 6.40 7.20 7.83 8.51 8.70 9.01 9.40 9.73 10.07 10.63 10.92 11.56 12.22 12.91 12.96 13.36 13.50 14.47 14.51 14.62 15.43 15.91 16.51 17.17 17.61 17.80 17.84 18.06 19.32 19.34 19.47 19.79 20.68 20.74 21.16 21.18 22.38 22.51 23.57 23.81 23.90 24.15 25.28 25.57 25.96 26.04 26.93 28.10 28.12 29.42 30.31 30.36 31.03 31.92 32.14 32.32 33.49 33.74 33.90 33.94 35.12 35.43 36.16 36.67

Further known sources of error: the phonons' missing dipole–dipole term; the form of the fit or interpolation.
